# Thermal expansion and heat capacity: Ba2AuF7, polymorph S19

The nominal charges in Ba2AuF7 are Ba +2, Au +3 and F -1.

Thermal expansion and heat capacity of polymorph S19, from harmonic phonons in the learned potential
| At 300 K | Value | Error bar | The bar covers |
| --- | --- | --- | --- |
| Volume expansion, first order (10⁻⁶/K) | 68.8 | ±18.9 | supercell, mesh and strain; the two theories |
| Volume expansion, quasi-harmonic over volume (10⁻⁶/K) | 50.4 | ±18.9 | the two theories; the fit's range |
| Grüneisen parameter, αBV/Cv | 1.24 | ±0.34 | supercell, mesh and strain; the two theories |
| Cp (J/(K mol of atoms)) | 22.70 | ±0.32 | supercell, mesh and strain; the expansion's bar |
| Vibrational entropy (J/(K mol of atoms)) | 31.49 | ±0.13 | supercell, mesh and strain |
| Static bulk modulus (GPa) | 39.8 | ±0.5 | supercell, mesh and strain |
| Bulk modulus, quasi-harmonic over volume (GPa) | 44.4 | ±1.3 | the fit's range |
| Cp (J/(g K)) | 0.376 | ±0.005 | supercell, mesh and strain; the expansion's bar |
| Debye temperature of the hot limit, from the mean square frequency (K) | 528 | not calculated | nothing |

Linear expansion of S19 at 300 K, to first order (10⁻⁶/K)
| Run | Along a | Along b | Along c | Least principal value | Middle | Greatest |
| --- | --- | --- | --- | --- | --- | --- |
| Main | −10.9 | 28.2 | 53.6 | −14.8 | 27.4 | 56.1 |
| Repeated with other settings | −2.0 | 31.6 | 47.8 | −10.0 | 34.0 | 49.4 |

Against temperature
| T (K) | Volume expansion, first order (10⁻⁶/K) | Volume expansion, quasi-harmonic over volume (10⁻⁶/K) | Cp, first order (J/(g K)) | Bulk modulus, quasi-harmonic over volume (GPa) |
| --- | --- | --- | --- | --- |
| 100 | 49.6 | 43.5 | 0.224 | 41.8 |
| 200 | 64.1 | 51.8 | 0.329 | 43.0 |
| 300 | 68.8 | 50.4 | 0.376 | 44.4 |
| 400 | 70.7 | 46.7 | 0.400 | 46.1 |

Sources of the error bar on the first-order volume expansion of S19, added in quadrature
| Source | Arithmetic | Change (10⁻⁶/K) |
| --- | --- | --- |
| supercell, mesh and strain | 73.41 − 68.76 | 4.65 |
| the two theories | 50.39 − 68.76 | −18.37 |

Limits and warnings
No bar covers anharmonicity beyond the quasi-harmonic level or the functional's error.
With the force constants interpolated between the supercell's own wave vectors, S19 has imaginary modes down to 0.39i THz, which are left out of any sum that meets them. At q = (−1/31, −3/31, 8/31) in the conventional cell's reciprocal axes, interpolation gives 0.39i THz, and a supercell that holds that wave vector gives 0.40 THz. So that mode is an artefact of the interpolation. False softness tends to overstate the atoms' thermal motion, and makes other values that hang on the lowest modes less sure.
In S19 57% of the rms force at 600 K isn't harmonic, so its values at that temperature and above are rough.
For Ba in S19 42% of the rms force isn't harmonic at 300 K, so that element's motion is rough from there.
No separate long-range electric term is added to the phonons, so the splitting of longitudinal from transverse optical modes is missing at Γ and rough near it.
Values above room temperature assume that the phase survives.

Wall time and hardware
The relaxation and the phonons at rest, under strain and at each volume, with their tests, in the learned potential, for S19 (30 atoms in the cell): 14 s on one H100 and 20 CPU cores, both shared with up to five other calculations.


The quasi-harmonic bulk modulus rises on warming here, which is suspect. The scan over volume keeps the shape of least static
  energy at each volume, and not that of least free energy. In another structure, where that was tested by freeing all six
  strains, it had left the expansion above 300 K too low. So the quasi-harmonic values are rough, most of all when hot.